# Phonons of BaWO4 in DFT: Ba4SnW3O14

Calculated with VASP (r²SCAN+rVV10) and phonopy.

## The displacements

| Run | Atom | Displacement (Å) | Energy above the undisplaced cell (meV) | Restoring force over displacement (eV/Å²) | Electronic steps |
| --- | --- | --- | --- | --- | --- |
| 1 | O 1 | 0.0155 0.0052 0.0116 | 2.41 | 11.074 | 9 |
| 2 | O 1 | 0.0052 −0.0155 −0.0116 | 1.61 | 8.478 | 9 |
| 3 | O 1 | −0.0052 0.0155 −0.0116 | 8.20 | 41.121 | 9 |
| 4 | Ba 41 | 0.0155 0.0052 0.0116 | 1.43 | 6.524 | 9 |
| 5 | W 51 | 0.0155 0.0052 0.0116 | 13.46 | 67.408 | 9 |
| 6 | O 1 | −0.0155 −0.0052 −0.0116 | 2.26 | 11.079 | 9 |
| 7 | O 1 | −0.0052 0.0155 0.0116 | 1.97 | 8.228 | 9 |
| 8 | O 1 | 0.0052 −0.0155 0.0116 | 7.71 | 37.291 | 9 |
| 9 | Ba 41 | −0.0155 −0.0052 −0.0116 | 1.42 | 6.468 | 9 |
| 10 | W 51 | −0.0155 −0.0052 −0.0116 | 12.85 | 62.867 | 9 |

## The run that the report quotes

```
DAV:   3    -0.120965329342E+04    0.39116E-02   -0.84278E-01   920   0.271E+00    0.716E+00
DAV:   4    -0.120961313440E+04    0.40159E-01   -0.15537E-01   928   0.141E+00    0.168E+00
DAV:   5    -0.120960892373E+04    0.42107E-02   -0.25205E-02   976   0.457E-01    0.921E-01
DAV:   6    -0.120960824883E+04    0.67489E-03   -0.99937E-03   960   0.287E-01    0.334E-01
DAV:   7    -0.120960818571E+04    0.63125E-04   -0.91420E-04   912   0.109E-01    0.701E-02
DAV:   8    -0.120960820149E+04   -0.15786E-04   -0.67363E-05   976   0.291E-02    0.302E-02
DAV:   9    -0.120960820123E+04    0.26663E-06   -0.24734E-06   464   0.128E-02
   1 F= -.12096082E+04 E0= -.12096082E+04  d E =-.452369E-17
```

```
  FREE ENERGIE OF THE ION-ELECTRON SYSTEM (eV)
  ---------------------------------------------------
  free  energy   TOTEN  =     -1209.60820123 eV

  energy  without entropy=    -1209.60820123  energy(sigma->0) =    -1209.60820123
 POSITION                                       TOTAL-FORCE (eV/Angst)
 -----------------------------------------------------------------------------------
      9.14310     -1.29301     -2.14608         0.000269      0.004275     -0.014076
      3.52685     -1.29301     -2.14608         0.005874     -0.003599     -0.009381
      6.33498      1.51512      4.14541        -0.019742     -0.001042     -0.039655
      0.71873      1.51512     -8.43758         0.006150     -0.009584     -0.019123
      3.52685      4.32324     -2.14608         0.002350     -0.007186     -0.004113
      7.70566     -4.32324     -2.14608        -0.011910      0.009118     -0.009278
     -0.71872      4.10113     -8.43758         0.001563     -0.003484     -0.013855
      2.08941      6.90926     -2.14608        -0.007855      0.004745     -0.011829
      7.70566      1.29301     -2.14608        -0.000678      0.001059     -0.007744
      2.08941      1.29301     -2.14608        -0.000759      0.009763      0.006854
      6.33497     -1.29301     -0.99966         0.000547     -0.000074      0.010245
      0.71872     -1.29301     -0.99966         0.027675      0.118337      0.143254
      3.52684      1.51512     -7.29115        -0.001683     -0.007542      0.005594
      6.33497      4.32324     -0.99966         0.005359     -0.004532      0.006741
      3.52684     -4.10113     -7.29115         0.007319     -0.002834      0.012340
      6.90926      0.71872      0.99966         0.000548      0.000331     -0.014757
      4.10113     -7.70566     -5.29183         0.569558      0.301281      0.427859
      4.10113      3.52684     -5.29183        -0.002570      0.002192     -0.009139
      6.90926      6.33497      0.99966         0.003522      0.005586     -0.010558
      4.10113     -2.08941     -5.29183         0.001892     -0.000016     -0.008487
      1.51512     -0.71872     -4.14541        -0.000088     -0.002149      0.008472
      4.32324      2.08941      2.14608        -0.025957     -0.013914     -0.005408
      7.13137      4.89753     -4.14541         0.013372     -0.006423      0.009022
      1.51512      4.89753     -4.14541        -0.003698     -0.000934      0.008979
      7.13137     -0.71872     -4.14541         0.002250     -0.004945      0.017506
      6.90926      3.52685      2.14608         0.006884      0.005283     -0.000233
      4.10113     -4.89752     -4.14541         0.006978     -0.008419     -0.000648
      4.10113      6.33498     -4.14541         0.001963      0.003024      0.010445
      1.29301     -2.08940    -10.43690         0.020349      0.027270     -0.007266
      4.10113      0.71873     -4.14541        -0.000495      0.001511      0.012818
      1.51512      2.08940     -5.29183        -0.004614     -0.004511     -0.009754
      4.32324      4.89752      0.99966        -0.009433     -0.006580     -0.010465
      1.51512     -3.52685     -5.29183        -0.001239     -0.003467     -0.008753
      4.32324     -0.71873      0.99966        -0.018777     -0.003823     -0.004132
      7.13137      2.08940     -5.29183         0.218107      0.104953     -0.064742
     10.51377     -4.32324     -0.99966         0.187291     -0.175337      0.224796
      2.08940      4.10113     -7.29115        -0.006978      0.006071      0.006055
      4.89752      6.90926     -0.99966        -0.000822     -0.001428      0.009896
      2.08940     -1.51512     -7.29115        -0.003981      0.007849      0.004244
      4.89752      1.29301     -0.99966        -0.006602      0.004929      0.010708
      8.42437     -2.80813     -0.00000         0.011370     -0.018708     -0.009157
      0.00000      5.61625     -6.29149         0.002259     -0.012041     -0.006799
      5.61625      0.00000     -6.29149         0.018776      0.024048     -0.002784
      0.00000     -0.00000     -6.29149        -0.002073      0.000529      0.006891
      2.80812      2.80812     -0.00000         0.025641      0.033193     -0.012942
     -0.00000      2.80813     -3.14575        -0.006664     -0.013900      0.011484
      5.61625     -2.80813     -3.14575         0.004768      0.000796      0.002158
      8.42437     -0.00000      3.14575        -0.006060      0.013165      0.011335
      2.80812     -0.00000     -9.43724         0.030772     -0.004975      0.035800
      5.61625      2.80813     -3.14575         0.003690     -0.004546     -0.012953
      0.01548      0.00516      0.01156        -1.063577     -0.369781     -0.742842
      2.80812      2.80812     -6.29149         0.009886      0.001786      0.003923
      5.61625      5.61625     -0.00000         0.000134      0.003278      0.000842
      2.80813     -2.80812     -6.29149         0.000745     -0.000141      0.001026
      5.61625      0.00000      0.00000         0.013445      0.002793     -0.002577
      5.61625      2.80813      3.14575         0.036232     -0.011198      0.039757
      0.00000      2.80813     -9.43724        -0.019575      0.027075      0.027890
      2.80812      5.61625     -3.14575         0.001751      0.000196     -0.001224
      8.42437     -0.00000     -3.14575        -0.023529     -0.009415      0.004702
      2.80812     -0.00000     -3.14575         0.000072     -0.007904     -0.006956
 -----------------------------------------------------------------------------------
    total drift:                                0.000245     -0.000386     -0.000126
```

## Frequencies at the wave vectors that the supercell holds, in THz

(−0.400, −0.200, −0.200): 1.72 1.87 1.99 2.14 2.46 2.51 2.66 2.83 3.36 3.48 3.72 3.85 4.80 4.82 5.29 5.29 5.57 5.98 8.51 9.27 9.70 9.83 10.15 10.50 10.78 10.89 10.93 11.39 24.23 24.31 24.59 24.64 25.60 26.47 28.25 28.28
